# Thermal conductivity of the lattice: RbVPo3, polymorph S2

The DFT runs are in VASP (r²SCAN+rVV10).

The nominal charges in RbVPo3 are Rb +1, V +5 and Po -2.

Thermal conductivity of the lattice of polymorph S2, from three-phonon and isotope scattering in PET-MAD (phono3py, relaxation times, with the terms between branches)
| T (K) | Mean over directions (W/(m K)) | Share from coherence between branches |
| --- | --- | --- |
| 100 | 0.532 | 18% |
| 200 | 0.346 | 34% |
| 300 | 0.278 | 45% |
| 600 | 0.204 | 62% |
| 900 | 0.176 | 71% |

At 300 K, in W/(m K)
| Mean | Error bar | Along a | Along b | Along c | Mean with 30 nm grains |
| --- | --- | --- | --- | --- | --- |
| 0.28 | ±0.13 | 0.0871 | 0.206 | 0.339 | 0.251 |

Sources of the error bar of S2, added in quadrature
| Source | Arithmetic | Change (W/(m K)) |
| --- | --- | --- |
| Mesh, carried on to an endless one | (0.278 − 0.272)/(∛(378/140) − 1) | 0.015 |
| Range of the constants | 0.344 − 0.272 | 0.072 |
| The potential against DFT, in the particle part | 0.153 × (0.80²/0.76^3.5 − 1) | 0.103 |
| The potential against DFT, in the coherence | 0.125 × (1/√0.76 − 1) | 0.018 |

Diffusivity κ/C and effusivity √(κC) of S2, from the mean conductivity and the harmonic heat capacity
| T (K) | κ (W/(m K)) | C (MJ/(m³ K)) | Diffusivity (mm²/s) | Effusivity (W √s/(m² K)) |
| --- | --- | --- | --- | --- |
| 100 | 0.532 | 0.895 | 0.594 | 690 |
| 300 | 0.278 | 1.03 | 0.270 | 540 |
| 600 | 0.204 | 1.05 | 0.194 | 460 |

The modes of S2 at 300 K, with medians weighted by the heat carried as particles
| Median frequency (THz) | Speed (km/s) | Lifetime (ps) | Mean free path (nm) |
| --- | --- | --- | --- |
| 0.7 | 1.10 | 3.6 | 3.4 |

Anharmonicity of S2
| T (K) | Width ÷ frequency, capped at 100%, mean by heat capacity | Heat capacity in overdamped modes | Anharmonic share of the rms force |
| --- | --- | --- | --- |
| 100 | 2.3% | 0.0% | 18% |
| 300 | 6.8% | 0.0% | 30% |
| 600 | 13.6% | 0.0% | 45% |

The potential's forces over r²SCAN+rVV10's, in a shaken cell of S2
| Part | Ratio | Rms miss |
| --- | --- | --- |
| Harmonic | 0.76 | 32% |
| Anharmonic | 0.80 | 25% |

Limits and warnings
The bar is the mean's alone, and covers the mesh and the range of the third-order constants, and the potential's difference from DFT. It doesn't cover the harmonic supercell's size, four-phonon scattering, the shift of frequencies with temperature or defects, which may matter more. The values along a, b and c understate the anisotropy: on the same mesh the principal values of S2 at 300 K are 0.0870, 0.123 and 0.623 W/(m K).
In S2 a shorter range for the third-order constants changes the value by 27%, so it isn't converged in that range.
For these phonons DFT's structure of S2 was relaxed afresh in PET-MAD, which changed it by 5.3% in volume and up to 0.46 Å in an atom's place. The phonons are those of the result, which can differ from the search's structure too.
In S2 45% of the rms force at 600 K isn't harmonic, so its values at that temperature and above are rough.
No separate long-range electric term is added to the phonons, so the splitting of longitudinal from transverse optical modes is missing at Γ and rough near it.
The values are for a perfect crystal, and assume that the phase survives at each temperature.

Potential
The potential here is PET-MAD (pet-mad-s v1.6.0), an open one that learned r²SCAN and covers these elements. It has no spin–orbit coupling, and no bar covers that. Po is given a mass of 208.98, and the heat and damage of radioactive decay are left out.

Wall time and hardware
The test of anharmonicity, the third-order constants and phono3py's three runs, in PET-MAD, for S2 (20 atoms in the cell): 709 s on 60 CPU cores, of which the potential used 32.
Three self-consistent points with forces in r²SCAN+rVV10 (VASP, without symmetry), for S2 (20 atoms in the cell): 63 min on 16 CPU cores.


